# Inelastic neutron scattering: LiAgH2O2, polymorph S33

The nominal charges in LiAgH2O2 are Li +1, Ag +1, H +1 and O -2.

Inelastic neutron scattering of polymorph S33: peaks of a powder's coherent one-phonon spectrum at 20 K, from the learned potential's phonons, averaged over Q from 2 to 10 1/Å
A peak is a bin, 1.29 meV wide, that stands over three combined standard errors above the dip between it and any higher one. The search starts after the first bin that lies wholly above 0.1 THz, and at most the ten highest are listed.
| Energy (meV) | THz | S (fm² per meV and atom) | Standard error of S over ten batches of directions |
| --- | --- | --- | --- |
| 7.1 | 1.72 | 0.1038 | ±0.0024 |
| 11.0 | 2.66 | 0.0985 | ±0.0027 |
| 20.1 | 4.85 | 0.0563 | ±0.0016 |
| 36.9 | 8.92 | 0.0373 | ±0.0007 |
| 61.5 | 14.87 | 0.0351 | ±0.0010 |
| 108.1 | 26.14 | 0.0391 | ±0.0007 |
| 110.7 | 26.77 | 0.0457 | ±0.0009 |
| 115.9 | 28.02 | 0.0278 | ±0.0007 |
| 118.5 | 28.65 | 0.0362 | ±0.0004 |
| 132.7 | 32.09 | 0.0325 | ±0.0009 |

Limits and warnings
The bars cover the sampling alone. Incoherent scattering, absorption, scattering by several phonons and the modes' widths are left out, as is which Q and E an instrument can reach.
In S33 48% of the rms force at 100 K isn't harmonic, so its values at that temperature and above are rough.
No separate long-range electric term is added to the phonons, so the splitting of longitudinal from transverse optical modes is missing at Γ and rough near it.
Ordinary hydrogen scatters mostly incoherently, so a measured spectrum would follow its own motion instead.

Wall time and hardware
The phonons, the pair distributions and the neutron spectra together, in the learned potential, for S33 (48 atoms in the cell): 33 s on one H100 and 20 CPU cores, both shared with up to five other calculations.
